# Local structure and the atoms' vibrations: Os5Pd3, polymorph S3

Os5Pd3 is treated as an alloy, with no charges.

Local structure and the atoms' vibrations of polymorph S3: near contacts, from the learned potential's harmonic phonons
| Pair | Contacts in the primitive cell | Mean length (Å) | Static variance (Å²) | Thermal σ² at 20 K (Å²) | At 300 K | Range of lengths (Å) | Range of σ² at 300 K |
| --- | --- | --- | --- | --- | --- | --- | --- |
| Pd–Pd | 33 | 2.750 | 0.0003 | 0.0019 | 0.0056 | 2.736 to 2.781 | 0.0048 to 0.0059 |
| Pd–Os | 6 | 2.726 | 0.0000 | 0.0014 | 0.0040 | 2.726 to 2.726 | 0.0040 to 0.0040 |
| Os–Os | 57 | 2.703 | 0.0014 | 0.0010 | 0.0027 | 2.631 to 2.736 | 0.0024 to 0.0036 |

The atoms' vibrations in S3, where β is the reduced partition function ratio for a nominal isotope one unit heavier than the element's mean mass
| Element | Kinetic energy at 300 K (meV) | Mean force constant (N/m) | 1000 ln β per mass unit at 300 K | At 600 K |
| --- | --- | --- | --- | --- |
| Pd | 40.69 | 163 | 0.69 | 0.17 |
| Os | 40.91 | 326 | 0.43 | 0.11 |

Limits and warnings
The motion is harmonic, so the peaks are symmetric. These values have no error bar of their own.

Wall time and hardware
The phonons, the pair distributions and the neutron spectra together, in the learned potential, for S3 (16 atoms in the cell): 32 s on one H100 and 20 CPU cores, both shared with up to five other calculations.
